# Phonons of SiO2 in DFT: K3Na7Li8Si6O3F36

Calculated with VASP (r²SCAN+rVV10) and phonopy.

## The displacements

| Run | Atom | Displacement (Å) | Energy above the undisplaced cell (meV) | Restoring force over displacement (eV/Å²) | Electronic steps |
| --- | --- | --- | --- | --- | --- |
| 1 | O 1 | −0.0100 −0.0173 0.0000 | 13.20 | 43.569 | 9 |
| 2 | O 1 | −0.0200 0.0000 0.0000 | 7.86 | 16.351 | 9 |
| 3 | O 1 | 0.0000 0.0000 −0.0200 | 9.98 | 25.934 | 9 |
| 4 | Si 49 | −0.0100 −0.0173 0.0000 | 14.23 | 48.066 | 9 |
| 5 | Si 49 | 0.0000 0.0000 −0.0200 | 14.45 | 49.473 | 9 |
| 6 | O 1 | 0.0100 0.0173 0.0000 | 12.87 | 41.263 | 9 |
| 7 | O 1 | 0.0200 0.0000 0.0000 | 7.73 | 15.912 | 9 |
| 8 | O 1 | 0.0000 0.0000 0.0200 | 9.71 | 26.948 | 9 |
| 9 | Si 49 | 0.0100 0.0173 0.0000 | 14.61 | 50.503 | 9 |
| 10 | Si 49 | 0.0000 0.0000 0.0200 | 14.46 | 49.475 | 9 |

## The run that the report quotes

```
DAV:   3    -0.704709455492E+03    0.90199E-02   -0.37311E-01   792   0.144E+00    0.202E+00
DAV:   4    -0.704690138564E+03    0.19317E-01   -0.67605E-02   800   0.933E-01    0.240E-01
DAV:   5    -0.704690195733E+03   -0.57169E-04   -0.40917E-03   808   0.222E-01    0.570E-02
DAV:   6    -0.704690240720E+03   -0.44987E-04   -0.11229E-04   800   0.382E-02    0.417E-02
DAV:   7    -0.704690271362E+03   -0.30642E-04   -0.35391E-05   784   0.220E-02    0.894E-03
DAV:   8    -0.704690276689E+03   -0.53271E-05   -0.23354E-06   464   0.939E-03    0.425E-03
DAV:   9    -0.704690275374E+03    0.13158E-05   -0.11314E-06   440   0.529E-03
   1 F= -.70469028E+03 E0= -.70469028E+03  d E =-.705503E-29
```

```
  FREE ENERGIE OF THE ION-ELECTRON SYSTEM (eV)
  ---------------------------------------------------
  free  energy   TOTEN  =      -704.69027537 eV

  energy  without entropy=     -704.69027537  energy(sigma->0) =     -704.69027537
 POSITION                                       TOTAL-FORCE (eV/Angst)
 -----------------------------------------------------------------------------------
    -11.04797     -7.25460     -8.36180        -0.000321      0.205635      0.305706
     -6.18366     -7.25460     -8.36180         0.003182      0.004859      0.018462
     -3.75151     -3.04199     -8.36180         0.001214      0.001923      0.015079
     -8.61582     -3.04199     -8.36180         0.011547      0.009884      0.011274
    -11.04797     -7.25460     -2.98775         0.002630     -0.003141     -0.009237
     -6.18366     -7.25460     -2.98775        -0.000038     -0.003992     -0.001880
     -3.75151     -3.04199     -2.98775         0.002597     -0.004563      0.001407
     -8.61582     -3.04199     -2.98775         0.000403     -0.007362     -0.001362
    -12.51489     -5.94052     -6.57045        -0.163518      0.029858      0.132956
     -7.65058     -5.94052     -6.57045        -0.031377     -0.006882      0.022587
     -5.21842     -1.72791     -6.57045        -0.000824      0.003295      0.012060
    -10.08273     -1.72791     -6.57045        -0.007634      0.002165      0.016217
    -12.51489     -5.94052     -1.19641         0.003207      0.004336     -0.009631
     -7.65058     -5.94052     -1.19641         0.005132      0.002536     -0.007437
     -5.21842     -1.72791     -1.19641         0.004262      0.001884     -0.005602
    -10.08273     -1.72791     -1.19641         0.001847      0.004042     -0.004549
    -12.91946     -7.86795    -10.15314        -0.020537     -0.002353     -0.017667
     -8.05515     -7.86795    -10.15314         0.003954     -0.004681      0.003047
     -5.62299     -3.65533    -10.15314        -0.002114     -0.003415      0.003152
    -10.48730     -3.65533    -10.15314        -0.005051      0.009452     -0.007502
    -12.91946     -7.86795     -4.77910         0.002667      0.011126     -0.009510
     -8.05515     -7.86795     -4.77910        -0.022712      0.012613     -0.013087
     -5.62299     -3.65533     -4.77910        -0.000656     -0.004607      0.005078
    -10.48730     -3.65533     -4.77910        -0.002473     -0.015904      0.003765
     -5.21842     -6.69732     -5.96899         0.013226     -0.000455     -0.000185
    -10.08273     -6.69732     -5.96899         0.201620     -0.121588      0.317158
     -7.65058     -2.48471     -5.96899         0.004884     -0.005121      0.006957
     -2.78627     -2.48471     -5.96899         0.001462     -0.005380      0.003609
     -5.21842     -6.69732     -0.59494        -0.007005     -0.001339     -0.013000
    -10.08273     -6.69732     -0.59494        -0.002335     -0.001571     -0.020722
     -7.65058     -2.48471     -0.59494        -0.004397     -0.003417     -0.013622
     -2.78627     -2.48471     -0.59494        -0.003444     -0.000807     -0.010310
     -3.75151     -5.38324     -9.55168        -0.009949      0.007935     -0.003436
     -8.61582     -5.38324     -9.55168         0.015720     -0.001112     -0.016793
     -6.18367     -1.17063     -9.55168         0.004353     -0.023907     -0.020450
     -1.31936     -1.17063     -9.55168         0.000504      0.003935     -0.002189
     -3.75151     -5.38324     -4.17764         0.010538     -0.006830     -0.014463
     -8.61582     -5.38324     -4.17764        -0.007700     -0.014254     -0.024732
     -6.18367     -1.17063     -4.17764         0.002716      0.008148     -0.003965
     -1.31936     -1.17063     -4.17764         0.000874      0.002090     -0.003890
     -5.62299     -4.76990     -7.76033        -0.005777     -0.004407      0.005122
    -10.48730     -4.76990     -7.76033        -0.057886     -0.148244      0.123523
     -8.05515     -0.55728     -7.76033        -0.025425     -0.020243      0.011566
     -3.19084     -0.55728     -7.76033        -0.001424      0.000985      0.001062
     -5.62299     -4.76990     -2.38629         0.000577      0.002819     -0.015455
    -10.48730     -4.76990     -2.38629         0.001503      0.003977     -0.020630
     -8.05515     -0.55728     -2.38629         0.000902      0.006474     -0.018358
     -3.19084     -0.55728     -2.38629        -0.000070      0.006071     -0.016512
    -11.03310     -6.16580     -7.14539         0.019770      0.033136     -0.989493
     -6.16879     -6.16580     -7.16539         0.006322     -0.001396     -0.027487
     -3.73664     -1.95319     -7.16539         0.000430     -0.002357     -0.016972
     -8.60094     -1.95319     -7.16539         0.004223      0.002158     -0.027606
    -11.03310     -6.16580     -1.79135         0.000759     -0.002139      0.032532
     -6.16879     -6.16580     -1.79135         0.000588     -0.001954      0.017828
     -3.73664     -1.95319     -1.79135        -0.001627     -0.003493      0.014129
     -8.60094     -1.95319     -1.79135         0.000847     -0.002439      0.017872
     -4.68750     -4.21262     -8.95674         0.007887     -0.004118     -0.017134
     -9.55181     -4.21262     -8.95674        -0.040533     -0.046618      0.041896
     -7.11966      0.00000     -8.95674         0.052237      0.082234      0.041539
     -2.25535      0.00000     -8.95674        -0.007018     -0.001709     -0.011539
     -4.68750     -4.21262     -3.58270        -0.008530      0.009433      0.011543
     -9.55181     -4.21262     -3.58270        -0.004051      0.018038      0.024338
     -7.11966      0.00000     -3.58270        -0.003874     -0.014442      0.024266
     -2.25535      0.00000     -3.58270         0.005190     -0.007314      0.018289
     -3.73663     -6.47204     -5.37404        -0.059269     -0.008092      0.041253
     -8.60094     -6.47204     -5.37404         0.100446      0.007339      0.041628
     -6.16879     -2.25943     -5.37404        -0.002866     -0.001581     -0.011692
     -1.30448     -2.25943     -5.37404         0.002352      0.012769     -0.017377
     -3.73663     -6.47204      0.00000         0.015548     -0.008932      0.024218
     -8.60094     -6.47204      0.00000        -0.012139      0.007489      0.024289
     -6.16879     -2.25943      0.00000        -0.001577      0.011871      0.018401
     -1.30448     -2.25943      0.00000         0.006030     -0.008347      0.011664
 -----------------------------------------------------------------------------------
    total drift:                               -0.000279      0.000016     -0.000043
```

## Frequencies at the wave vectors that the supercell holds, in THz

(0.000, 0.000, 0.500): 1.76 4.11 4.11 5.24 5.67 5.67 6.23 8.23 8.23 11.99 12.46 12.91 12.91 13.95 13.95 17.46 17.46 23.52 23.74 24.00 24.00 31.81 32.39 32.39 33.38 36.40 36.40

(0.500, 0.500, 0.500): 2.17 2.27 3.86 5.53 5.81 7.46 8.80 8.89 9.98 10.60 10.77 12.35 12.64 13.27 13.86 16.10 18.60 21.71 24.13 24.32 25.70 32.11 32.18 32.23 34.70 35.07 35.28

(0.500, 0.000, 0.000): 2.17 4.15 4.35 4.48 5.29 7.16 8.19 9.20 9.75 10.58 10.99 12.66 12.97 13.29 14.43 15.57 19.57 21.68 23.97 24.51 24.70 31.90 32.39 32.49 34.50 35.25 35.87

Further known sources of error: the phonons' missing dipole–dipole term.
